# Tests for magnetic moments: Cs15Na3Nb2V2AsPO24

The nominal charges in Cs15Na3Nb2V2AsPO24 are Cs +1, Na +1, Nb +5, V +5, As +5, P +5 and O -2.

Our DFT code, spin-polarised r²SCAN, polymorph F3 (state F3-1), seeded moments: parallel (some lines and columns)
Crystal: 48 atoms, lattice volume = 1021.845 Å³
Starting moments: Σ|m| = 48 μB on 48 of 48 sites
SCF iter   1: F=-124006.803766 eV  dr2=4.88e1  M=0.000 μB ∫|m|=6.973 μB
SCF iter   2: F=-124023.692432 eV  dr2=1.94e1  M=0.000 μB ∫|m|=5.095 μB
SCF iter  11: F=-124032.760027 eV  dr2=1.72e-4  M=0.000 μB ∫|m|=0.071 μB
SCF iter  21: F=-124032.760256 eV  dr2=2.69e-11  M=0.000 μB ∫|m|=0.000 μB
SCF converged after 21 iterations
Magnetization: 0.0000 μB (189.0000 up, 189.0000 down)
Absolute magnetization: 0.0001 μB (∫|ρ↑−ρ↓|, with the PAW one-centre terms)
E sigma→0 (E₀):  -124032.760256 eV

Our DFT code, spin-polarised r²SCAN, polymorph F3 (state F3-1), seeded moments: opposed 1 (some lines and columns)
Crystal: 48 atoms, lattice volume = 1021.845 Å³
Starting moments: Σ|m| = 48 μB on 48 of 48 sites
SCF iter   1: F=-124005.265681 eV  dr2=4.90e1  M=0.000 μB ∫|m|=9.419 μB
SCF iter   2: F=-124023.162706 eV  dr2=1.91e1  M=0.000 μB ∫|m|=7.492 μB
SCF iter  12: F=-124032.760161 eV  dr2=6.96e-5  M=0.000 μB ∫|m|=0.045 μB
SCF iter  22: F=-124032.760256 eV  dr2=1.39e-11  M=0.000 μB ∫|m|=0.000 μB
SCF converged after 22 iterations
Magnetization: 0.0000 μB (189.0000 up, 189.0000 down)
Absolute magnetization: 0.0000 μB (∫|ρ↑−ρ↓|, with the PAW one-centre terms)
E sigma→0 (E₀):  -124032.760256 eV

Our DFT code, spin-polarised r²SCAN, polymorph F3 (state F3-1), seeded moments: opposed 2 (some lines and columns)
Crystal: 48 atoms, lattice volume = 1021.845 Å³
Starting moments: Σ|m| = 48 μB on 48 of 48 sites
SCF iter   1: F=-124005.357877 eV  dr2=4.92e1  M=0.000 μB ∫|m|=8.356 μB
SCF iter   2: F=-124023.348648 eV  dr2=1.91e1  M=0.000 μB ∫|m|=6.559 μB
SCF iter  11: F=-124032.759890 eV  dr2=1.96e-4  M=0.000 μB ∫|m|=0.092 μB
SCF iter  21: F=-124032.760256 eV  dr2=6.72e-11  M=0.000 μB ∫|m|=0.000 μB
SCF converged after 21 iterations
Magnetization: 0.0000 μB (189.0000 up, 189.0000 down)
Absolute magnetization: 0.0001 μB (∫|ρ↑−ρ↓|, with the PAW one-centre terms)
E sigma→0 (E₀):  -124032.760256 eV

Our DFT code, spin-polarised r²SCAN, polymorph S155 (state S154), seeded moments: parallel (some lines and columns)
Crystal: 48 atoms, lattice volume = 1007.894 Å³
Starting moments: Σ|m| = 48 μB on 48 of 48 sites
SCF iter   1: F=-124007.483225 eV  dr2=4.73e1  M=0.000 μB ∫|m|=6.929 μB
SCF iter   2: F=-124023.839893 eV  dr2=1.89e1  M=0.000 μB ∫|m|=5.069 μB
SCF iter  11: F=-124032.700330 eV  dr2=1.51e-4  M=0.000 μB ∫|m|=0.068 μB
SCF iter  21: F=-124032.700539 eV  dr2=3.08e-11  M=0.000 μB ∫|m|=0.000 μB
SCF converged after 21 iterations
Magnetization: 0.0000 μB (189.0000 up, 189.0000 down)
Absolute magnetization: 0.0001 μB (∫|ρ↑−ρ↓|, with the PAW one-centre terms)
E sigma→0 (E₀):  -124032.700539 eV

Our DFT code, spin-polarised r²SCAN, polymorph S155 (state S154), seeded moments: opposed 1 (some lines and columns)
Crystal: 48 atoms, lattice volume = 1007.894 Å³
Starting moments: Σ|m| = 48 μB on 48 of 48 sites
SCF iter   1: F=-124005.962434 eV  dr2=4.76e1  M=0.000 μB ∫|m|=8.962 μB
SCF iter   2: F=-124023.386189 eV  dr2=1.86e1  M=0.000 μB ∫|m|=7.080 μB
SCF iter  12: F=-124032.700447 eV  dr2=6.55e-5  M=0.000 μB ∫|m|=0.041 μB
SCF iter  22: F=-124032.700539 eV  dr2=1.44e-11  M=0.000 μB ∫|m|=0.000 μB
SCF converged after 22 iterations
Magnetization: 0.0000 μB (189.0000 up, 189.0000 down)
Absolute magnetization: 0.0000 μB (∫|ρ↑−ρ↓|, with the PAW one-centre terms)
E sigma→0 (E₀):  -124032.700539 eV

Our DFT code, spin-polarised r²SCAN, polymorph S155 (state S154), seeded moments: opposed 2 (some lines and columns)
Crystal: 48 atoms, lattice volume = 1007.894 Å³
Starting moments: Σ|m| = 48 μB on 48 of 48 sites
SCF iter   1: F=-124006.091473 eV  dr2=4.76e1  M=0.000 μB ∫|m|=8.076 μB
SCF iter   2: F=-124023.510246 eV  dr2=1.86e1  M=0.000 μB ∫|m|=6.307 μB
SCF iter  12: F=-124032.700465 eV  dr2=5.98e-5  M=0.000 μB ∫|m|=0.036 μB
SCF iter  22: F=-124032.700539 eV  dr2=1.85e-11  M=0.000 μB ∫|m|=0.000 μB
SCF converged after 22 iterations
Magnetization: 0.0000 μB (189.0000 up, 189.0000 down)
Absolute magnetization: 0.0000 μB (∫|ρ↑−ρ↓|, with the PAW one-centre terms)
E sigma→0 (E₀):  -124032.700539 eV

Our DFT code, spin-polarised r²SCAN, polymorph S205 (state S196), seeded moments: parallel (some lines and columns)
Crystal: 48 atoms, lattice volume = 1013.251 Å³
Starting moments: Σ|m| = 48 μB on 48 of 48 sites
SCF iter   1: F=-124007.200550 eV  dr2=4.78e1  M=0.000 μB ∫|m|=6.996 μB
SCF iter   2: F=-124024.089981 eV  dr2=1.85e1  M=0.000 μB ∫|m|=5.086 μB
SCF iter  11: F=-124032.659029 eV  dr2=1.63e-4  M=0.000 μB ∫|m|=0.070 μB
SCF iter  21: F=-124032.659253 eV  dr2=4.49e-11  M=0.000 μB ∫|m|=0.000 μB
SCF converged after 21 iterations
Magnetization: 0.0000 μB (189.0000 up, 189.0000 down)
Absolute magnetization: 0.0001 μB (∫|ρ↑−ρ↓|, with the PAW one-centre terms)
E sigma→0 (E₀):  -124032.659253 eV

Our DFT code, spin-polarised r²SCAN, polymorph S205 (state S196), seeded moments: opposed 1 (some lines and columns)
Crystal: 48 atoms, lattice volume = 1013.251 Å³
Starting moments: Σ|m| = 48 μB on 48 of 48 sites
SCF iter   1: F=-124006.202858 eV  dr2=4.75e1  M=0.000 μB ∫|m|=8.794 μB
SCF iter   2: F=-124023.689409 eV  dr2=1.81e1  M=0.000 μB ∫|m|=7.020 μB
SCF iter  12: F=-124032.659181 eV  dr2=5.76e-5  M=0.000 μB ∫|m|=0.036 μB
SCF iter  22: F=-124032.659253 eV  dr2=1.67e-11  M=0.000 μB ∫|m|=0.000 μB
SCF converged after 22 iterations
Magnetization: 0.0000 μB (189.0000 up, 189.0000 down)
Absolute magnetization: 0.0000 μB (∫|ρ↑−ρ↓|, with the PAW one-centre terms)
E sigma→0 (E₀):  -124032.659253 eV

Our DFT code, spin-polarised r²SCAN, polymorph S205 (state S196), seeded moments: opposed 2 (some lines and columns)
Crystal: 48 atoms, lattice volume = 1013.251 Å³
Starting moments: Σ|m| = 48 μB on 48 of 48 sites
SCF iter   1: F=-124006.239313 eV  dr2=4.77e1  M=0.000 μB ∫|m|=8.436 μB
SCF iter   2: F=-124023.728014 eV  dr2=1.82e1  M=0.000 μB ∫|m|=6.661 μB
SCF iter  11: F=-124032.658886 eV  dr2=2.03e-4  M=0.000 μB ∫|m|=0.088 μB
SCF iter  21: F=-124032.659253 eV  dr2=6.36e-11  M=0.000 μB ∫|m|=0.000 μB
SCF converged after 21 iterations
Magnetization: 0.0000 μB (189.0000 up, 189.0000 down)
Absolute magnetization: 0.0001 μB (∫|ρ↑−ρ↓|, with the PAW one-centre terms)
E sigma→0 (E₀):  -124032.659253 eV

Our DFT code, spin-polarised r²SCAN, polymorph S236, seeded moments: parallel (some lines and columns)
Crystal: 48 atoms, lattice volume = 1012.835 Å³
Starting moments: Σ|m| = 48 μB on 48 of 48 sites
SCF iter   1: F=-124008.714540 eV  dr2=4.56e1  M=0.000 μB ∫|m|=6.917 μB
SCF iter   2: F=-124024.432732 eV  dr2=1.79e1  M=0.000 μB ∫|m|=5.068 μB
SCF iter  11: F=-124032.652660 eV  dr2=1.38e-4  M=0.000 μB ∫|m|=0.064 μB
SCF iter  21: F=-124032.652852 eV  dr2=1.15e-11  M=0.000 μB ∫|m|=0.000 μB
SCF converged after 21 iterations
Magnetization: 0.0000 μB (189.0000 up, 189.0000 down)
Absolute magnetization: 0.0000 μB (∫|ρ↑−ρ↓|, with the PAW one-centre terms)
E sigma→0 (E₀):  -124032.652852 eV

Our DFT code, spin-polarised r²SCAN, polymorph S236, seeded moments: opposed 1 (some lines and columns)
Crystal: 48 atoms, lattice volume = 1012.835 Å³
Starting moments: Σ|m| = 48 μB on 48 of 48 sites
SCF iter   1: F=-124007.153674 eV  dr2=4.59e1  M=0.000 μB ∫|m|=9.023 μB
SCF iter   2: F=-124023.946892 eV  dr2=1.76e1  M=0.000 μB ∫|m|=7.088 μB
SCF iter  12: F=-124032.652756 eV  dr2=6.19e-5  M=0.000 μB ∫|m|=0.044 μB
SCF iter  22: F=-124032.652852 eV  dr2=1.66e-11  M=0.000 μB ∫|m|=0.000 μB
SCF converged after 22 iterations
Magnetization: 0.0000 μB (189.0000 up, 189.0000 down)
Absolute magnetization: 0.0000 μB (∫|ρ↑−ρ↓|, with the PAW one-centre terms)
E sigma→0 (E₀):  -124032.652852 eV

Our DFT code, spin-polarised r²SCAN, polymorph S236, seeded moments: opposed 2 (some lines and columns)
Crystal: 48 atoms, lattice volume = 1012.835 Å³
Starting moments: Σ|m| = 48 μB on 48 of 48 sites
SCF iter   1: F=-124007.682040 eV  dr2=4.55e1  M=0.000 μB ∫|m|=8.296 μB
SCF iter   2: F=-124024.003679 eV  dr2=1.76e1  M=0.000 μB ∫|m|=6.562 μB
SCF iter  12: F=-124032.652777 eV  dr2=5.91e-5  M=0.000 μB ∫|m|=0.035 μB
SCF iter  22: F=-124032.652852 eV  dr2=1.55e-11  M=0.000 μB ∫|m|=0.000 μB
SCF converged after 22 iterations
Magnetization: 0.0000 μB (189.0000 up, 189.0000 down)
Absolute magnetization: 0.0000 μB (∫|ρ↑−ρ↓|, with the PAW one-centre terms)
E sigma→0 (E₀):  -124032.652852 eV

Our DFT code, spin-polarised r²SCAN, polymorph S243, seeded moments: parallel (some lines and columns)
Crystal: 48 atoms, lattice volume = 1011.278 Å³
Starting moments: Σ|m| = 48 μB on 48 of 48 sites
SCF iter   1: F=-124008.270596 eV  dr2=4.62e1  M=0.000 μB ∫|m|=6.924 μB
SCF iter   2: F=-124024.212865 eV  dr2=1.83e1  M=0.000 μB ∫|m|=5.074 μB
SCF iter  11: F=-124032.640828 eV  dr2=1.56e-4  M=0.000 μB ∫|m|=0.071 μB
SCF iter  21: F=-124032.641050 eV  dr2=2.95e-11  M=0.000 μB ∫|m|=0.000 μB
SCF converged after 21 iterations
Magnetization: 0.0000 μB (189.0000 up, 189.0000 down)
Absolute magnetization: 0.0001 μB (∫|ρ↑−ρ↓|, with the PAW one-centre terms)
E sigma→0 (E₀):  -124032.641050 eV

Our DFT code, spin-polarised r²SCAN, polymorph S243, seeded moments: opposed 1 (some lines and columns)
Crystal: 48 atoms, lattice volume = 1011.278 Å³
Starting moments: Σ|m| = 48 μB on 48 of 48 sites
SCF iter   1: F=-124006.886656 eV  dr2=4.63e1  M=0.000 μB ∫|m|=9.150 μB
SCF iter   2: F=-124023.750213 eV  dr2=1.79e1  M=0.000 μB ∫|m|=7.296 μB
SCF iter  12: F=-124032.640967 eV  dr2=6.03e-5  M=0.000 μB ∫|m|=0.042 μB
SCF iter  22: F=-124032.641050 eV  dr2=9.05e-12  M=0.000 μB ∫|m|=0.000 μB
SCF converged after 22 iterations
Magnetization: 0.0000 μB (189.0000 up, 189.0000 down)
Absolute magnetization: 0.0000 μB (∫|ρ↑−ρ↓|, with the PAW one-centre terms)
E sigma→0 (E₀):  -124032.641050 eV

Our DFT code, spin-polarised r²SCAN, polymorph S243, seeded moments: opposed 2 (some lines and columns)
Crystal: 48 atoms, lattice volume = 1011.278 Å³
Starting moments: Σ|m| = 48 μB on 48 of 48 sites
SCF iter   1: F=-124007.055950 eV  dr2=4.64e1  M=0.000 μB ∫|m|=7.949 μB
SCF iter   2: F=-124023.966812 eV  dr2=1.78e1  M=0.000 μB ∫|m|=6.211 μB
SCF iter  12: F=-124032.640991 eV  dr2=5.27e-5  M=0.000 μB ∫|m|=0.031 μB
SCF iter  22: F=-124032.641050 eV  dr2=1.13e-11  M=0.000 μB ∫|m|=0.000 μB
SCF converged after 22 iterations
Magnetization: 0.0000 μB (189.0000 up, 189.0000 down)
Absolute magnetization: 0.0000 μB (∫|ρ↑−ρ↓|, with the PAW one-centre terms)
E sigma→0 (E₀):  -124032.641050 eV

Our DFT code, spin-polarised r²SCAN, polymorph S256, seeded moments: parallel (some lines and columns)
Crystal: 48 atoms, lattice volume = 1023.622 Å³
Starting moments: Σ|m| = 48 μB on 48 of 48 sites
SCF iter   1: F=-124007.869816 eV  dr2=4.70e1  M=0.000 μB ∫|m|=6.934 μB
SCF iter   2: F=-124024.051006 eV  dr2=1.87e1  M=0.000 μB ∫|m|=5.087 μB
SCF iter  11: F=-124032.624008 eV  dr2=1.74e-4  M=0.000 μB ∫|m|=0.075 μB
SCF iter  21: F=-124032.624251 eV  dr2=3.32e-11  M=0.000 μB ∫|m|=0.000 μB
SCF converged after 21 iterations
Magnetization: 0.0000 μB (189.0000 up, 189.0000 down)
Absolute magnetization: 0.0001 μB (∫|ρ↑−ρ↓|, with the PAW one-centre terms)
E sigma→0 (E₀):  -124032.624251 eV

Our DFT code, spin-polarised r²SCAN, polymorph S256, seeded moments: opposed 1 (some lines and columns)
Crystal: 48 atoms, lattice volume = 1023.622 Å³
Starting moments: Σ|m| = 48 μB on 48 of 48 sites
SCF iter   1: F=-124006.827117 eV  dr2=4.68e1  M=0.000 μB ∫|m|=8.785 μB
SCF iter   2: F=-124023.766672 eV  dr2=1.81e1  M=0.000 μB ∫|m|=6.957 μB
SCF iter  12: F=-124032.624169 eV  dr2=6.18e-5  M=0.000 μB ∫|m|=0.039 μB
SCF iter  22: F=-124032.624251 eV  dr2=1.41e-11  M=0.000 μB ∫|m|=0.000 μB
SCF converged after 22 iterations
Magnetization: 0.0000 μB (189.0000 up, 189.0000 down)
Absolute magnetization: 0.0000 μB (∫|ρ↑−ρ↓|, with the PAW one-centre terms)
E sigma→0 (E₀):  -124032.624251 eV

Our DFT code, spin-polarised r²SCAN, polymorph S256, seeded moments: opposed 2 (some lines and columns)
Crystal: 48 atoms, lattice volume = 1023.622 Å³
Starting moments: Σ|m| = 48 μB on 48 of 48 sites
SCF iter   1: F=-124006.914108 eV  dr2=4.70e1  M=0.000 μB ∫|m|=8.239 μB
SCF iter   2: F=-124023.806412 eV  dr2=1.81e1  M=0.000 μB ∫|m|=6.483 μB
SCF iter  12: F=-124032.624164 eV  dr2=6.13e-5  M=0.000 μB ∫|m|=0.039 μB
SCF iter  22: F=-124032.624251 eV  dr2=1.77e-11  M=0.000 μB ∫|m|=0.000 μB
SCF converged after 22 iterations
Magnetization: 0.0000 μB (189.0000 up, 189.0000 down)
Absolute magnetization: 0.0000 μB (∫|ρ↑−ρ↓|, with the PAW one-centre terms)
E sigma→0 (E₀):  -124032.624251 eV

Our DFT code, spin-polarised r²SCAN, polymorph S267, seeded moments: parallel (some lines and columns)
Crystal: 48 atoms, lattice volume = 1012.060 Å³
Starting moments: Σ|m| = 48 μB on 48 of 48 sites
SCF iter   1: F=-124008.835123 eV  dr2=4.55e1  M=0.000 μB ∫|m|=6.896 μB
SCF iter   2: F=-124024.371037 eV  dr2=1.80e1  M=0.000 μB ∫|m|=5.062 μB
SCF iter  11: F=-124032.619799 eV  dr2=1.51e-4  M=0.000 μB ∫|m|=0.065 μB
SCF iter  21: F=-124032.619999 eV  dr2=1.68e-11  M=0.000 μB ∫|m|=0.000 μB
SCF converged after 21 iterations
Magnetization: 0.0000 μB (189.0000 up, 189.0000 down)
Absolute magnetization: 0.0000 μB (∫|ρ↑−ρ↓|, with the PAW one-centre terms)
E sigma→0 (E₀):  -124032.619999 eV

Our DFT code, spin-polarised r²SCAN, polymorph S267, seeded moments: opposed 1 (some lines and columns)
Crystal: 48 atoms, lattice volume = 1012.060 Å³
Starting moments: Σ|m| = 48 μB on 48 of 48 sites
SCF iter   1: F=-124007.730917 eV  dr2=4.53e1  M=0.000 μB ∫|m|=8.984 μB
SCF iter   2: F=-124023.966886 eV  dr2=1.76e1  M=0.000 μB ∫|m|=7.177 μB
SCF iter  11: F=-124032.619582 eV  dr2=2.28e-4  M=0.000 μB ∫|m|=0.091 μB
SCF iter  21: F=-124032.619999 eV  dr2=7.94e-11  M=0.000 μB ∫|m|=0.000 μB
SCF converged after 21 iterations
Magnetization: 0.0000 μB (189.0000 up, 189.0000 down)
Absolute magnetization: 0.0001 μB (∫|ρ↑−ρ↓|, with the PAW one-centre terms)
E sigma→0 (E₀):  -124032.619999 eV

Our DFT code, spin-polarised r²SCAN, polymorph S267, seeded moments: opposed 2 (some lines and columns)
Crystal: 48 atoms, lattice volume = 1012.060 Å³
Starting moments: Σ|m| = 48 μB on 48 of 48 sites
SCF iter   1: F=-124007.721382 eV  dr2=4.55e1  M=0.000 μB ∫|m|=8.152 μB
SCF iter   2: F=-124024.095862 eV  dr2=1.75e1  M=0.000 μB ∫|m|=6.432 μB
SCF iter  11: F=-124032.619626 eV  dr2=1.92e-4  M=0.000 μB ∫|m|=0.089 μB
SCF iter  21: F=-124032.619999 eV  dr2=7.35e-11  M=0.000 μB ∫|m|=0.000 μB
SCF converged after 21 iterations
Magnetization: 0.0000 μB (189.0000 up, 189.0000 down)
Absolute magnetization: 0.0001 μB (∫|ρ↑−ρ↓|, with the PAW one-centre terms)
E sigma→0 (E₀):  -124032.619999 eV

Our DFT code, spin-polarised r²SCAN, polymorph S286, seeded moments: parallel (some lines and columns)
Crystal: 48 atoms, lattice volume = 1015.257 Å³
Starting moments: Σ|m| = 48 μB on 48 of 48 sites
SCF iter   1: F=-124008.682768 eV  dr2=4.56e1  M=0.000 μB ∫|m|=6.958 μB
SCF iter   2: F=-124024.153601 eV  dr2=1.84e1  M=0.000 μB ∫|m|=5.084 μB
SCF iter  11: F=-124032.586479 eV  dr2=1.48e-4  M=0.000 μB ∫|m|=0.070 μB
SCF iter  21: F=-124032.586691 eV  dr2=2.75e-11  M=0.000 μB ∫|m|=0.000 μB
SCF converged after 21 iterations
Magnetization: 0.0000 μB (189.0000 up, 189.0000 down)
Absolute magnetization: 0.0001 μB (∫|ρ↑−ρ↓|, with the PAW one-centre terms)
E sigma→0 (E₀):  -124032.586691 eV

Our DFT code, spin-polarised r²SCAN, polymorph S286, seeded moments: opposed 1 (some lines and columns)
Crystal: 48 atoms, lattice volume = 1015.257 Å³
Starting moments: Σ|m| = 48 μB on 48 of 48 sites
SCF iter   1: F=-124007.445727 eV  dr2=4.56e1  M=0.000 μB ∫|m|=8.746 μB
SCF iter   2: F=-124023.626231 eV  dr2=1.81e1  M=0.000 μB ∫|m|=6.934 μB
SCF iter  12: F=-124032.586610 eV  dr2=6.42e-5  M=0.000 μB ∫|m|=0.039 μB
SCF iter  22: F=-124032.586691 eV  dr2=1.15e-11  M=0.000 μB ∫|m|=0.000 μB
SCF converged after 22 iterations
Magnetization: 0.0000 μB (189.0000 up, 189.0000 down)
Absolute magnetization: 0.0000 μB (∫|ρ↑−ρ↓|, with the PAW one-centre terms)
E sigma→0 (E₀):  -124032.586691 eV

Our DFT code, spin-polarised r²SCAN, polymorph S286, seeded moments: opposed 2 (some lines and columns)
Crystal: 48 atoms, lattice volume = 1015.257 Å³
Starting moments: Σ|m| = 48 μB on 48 of 48 sites
SCF iter   1: F=-124007.491609 eV  dr2=4.58e1  M=0.000 μB ∫|m|=7.875 μB
SCF iter   2: F=-124024.010443 eV  dr2=1.78e1  M=0.000 μB ∫|m|=6.131 μB
SCF iter  11: F=-124032.586551 eV  dr2=1.14e-4  M=0.000 μB ∫|m|=0.049 μB
SCF iter  21: F=-124032.586691 eV  dr2=6.06e-11  M=0.000 μB ∫|m|=0.000 μB
SCF converged after 21 iterations
Magnetization: 0.0000 μB (189.0000 up, 189.0000 down)
Absolute magnetization: 0.0001 μB (∫|ρ↑−ρ↓|, with the PAW one-centre terms)
E sigma→0 (E₀):  -124032.586691 eV

Our DFT code, spin-polarised r²SCAN, polymorph S296, seeded moments: parallel (some lines and columns)
Crystal: 48 atoms, lattice volume = 1006.548 Å³
Starting moments: Σ|m| = 48 μB on 48 of 48 sites
SCF iter   1: F=-124008.530857 eV  dr2=4.57e1  M=0.000 μB ∫|m|=6.906 μB
SCF iter   2: F=-124024.150287 eV  dr2=1.82e1  M=0.000 μB ∫|m|=5.066 μB
SCF iter  11: F=-124032.564228 eV  dr2=1.35e-4  M=0.000 μB ∫|m|=0.060 μB
SCF iter  21: F=-124032.564402 eV  dr2=1.19e-11  M=0.000 μB ∫|m|=0.000 μB
SCF converged after 21 iterations
Magnetization: 0.0000 μB (189.0000 up, 189.0000 down)
Absolute magnetization: 0.0000 μB (∫|ρ↑−ρ↓|, with the PAW one-centre terms)
E sigma→0 (E₀):  -124032.564402 eV

Our DFT code, spin-polarised r²SCAN, polymorph S296, seeded moments: opposed 1 (some lines and columns)
Crystal: 48 atoms, lattice volume = 1006.548 Å³
Starting moments: Σ|m| = 48 μB on 48 of 48 sites
SCF iter   1: F=-124007.306707 eV  dr2=4.56e1  M=0.000 μB ∫|m|=9.137 μB
SCF iter   2: F=-124023.759360 eV  dr2=1.77e1  M=0.000 μB ∫|m|=7.290 μB
SCF iter  12: F=-124032.564330 eV  dr2=5.58e-5  M=0.000 μB ∫|m|=0.038 μB
SCF iter  22: F=-124032.564402 eV  dr2=1.24e-11  M=0.000 μB ∫|m|=0.000 μB
SCF converged after 22 iterations
Magnetization: 0.0000 μB (189.0000 up, 189.0000 down)
Absolute magnetization: 0.0000 μB (∫|ρ↑−ρ↓|, with the PAW one-centre terms)
E sigma→0 (E₀):  -124032.564402 eV

Our DFT code, spin-polarised r²SCAN, polymorph S296, seeded moments: opposed 2 (some lines and columns)
Crystal: 48 atoms, lattice volume = 1006.548 Å³
Starting moments: Σ|m| = 48 μB on 48 of 48 sites
SCF iter   1: F=-124007.510669 eV  dr2=4.55e1  M=0.000 μB ∫|m|=8.234 μB
SCF iter   2: F=-124023.959570 eV  dr2=1.76e1  M=0.000 μB ∫|m|=6.524 μB
SCF iter  11: F=-124032.564058 eV  dr2=1.68e-4  M=0.000 μB ∫|m|=0.090 μB
SCF iter  21: F=-124032.564402 eV  dr2=8.07e-11  M=0.000 μB ∫|m|=0.000 μB
SCF converged after 21 iterations
Magnetization: 0.0000 μB (189.0000 up, 189.0000 down)
Absolute magnetization: 0.0001 μB (∫|ρ↑−ρ↓|, with the PAW one-centre terms)
E sigma→0 (E₀):  -124032.564402 eV

Our DFT code, spin-polarised r²SCAN, polymorph S321, seeded moments: parallel (some lines and columns)
Crystal: 48 atoms, lattice volume = 1014.404 Å³
Starting moments: Σ|m| = 48 μB on 48 of 48 sites
SCF iter   1: F=-124007.955076 eV  dr2=4.67e1  M=0.000 μB ∫|m|=6.931 μB
SCF iter   2: F=-124023.962162 eV  dr2=1.87e1  M=0.000 μB ∫|m|=5.072 μB
SCF iter  11: F=-124032.585911 eV  dr2=1.59e-4  M=0.000 μB ∫|m|=0.062 μB
SCF iter  21: F=-124032.586104 eV  dr2=1.87e-11  M=0.000 μB ∫|m|=0.000 μB
SCF converged after 21 iterations
Magnetization: 0.0000 μB (189.0000 up, 189.0000 down)
Absolute magnetization: 0.0000 μB (∫|ρ↑−ρ↓|, with the PAW one-centre terms)
E sigma→0 (E₀):  -124032.586104 eV

Our DFT code, spin-polarised r²SCAN, polymorph S321, seeded moments: opposed 1 (some lines and columns)
Crystal: 48 atoms, lattice volume = 1014.404 Å³
Starting moments: Σ|m| = 48 μB on 48 of 48 sites
SCF iter   1: F=-124006.577235 eV  dr2=4.67e1  M=0.000 μB ∫|m|=8.999 μB
SCF iter   2: F=-124023.564078 eV  dr2=1.82e1  M=0.000 μB ∫|m|=7.179 μB
SCF iter  12: F=-124032.586018 eV  dr2=6.38e-5  M=0.000 μB ∫|m|=0.042 μB
SCF iter  22: F=-124032.586104 eV  dr2=1.77e-11  M=0.000 μB ∫|m|=0.000 μB
SCF converged after 22 iterations
Magnetization: 0.0000 μB (189.0000 up, 189.0000 down)
Absolute magnetization: 0.0000 μB (∫|ρ↑−ρ↓|, with the PAW one-centre terms)
E sigma→0 (E₀):  -124032.586104 eV

Our DFT code, spin-polarised r²SCAN, polymorph S321, seeded moments: opposed 2 (some lines and columns)
Crystal: 48 atoms, lattice volume = 1014.404 Å³
Starting moments: Σ|m| = 48 μB on 48 of 48 sites
SCF iter   1: F=-124006.395749 eV  dr2=4.71e1  M=0.000 μB ∫|m|=8.140 μB
SCF iter   2: F=-124023.586899 eV  dr2=1.84e1  M=0.000 μB ∫|m|=6.353 μB
SCF iter  12: F=-124032.586029 eV  dr2=6.09e-5  M=0.000 μB ∫|m|=0.036 μB
SCF iter  22: F=-124032.586104 eV  dr2=1.90e-11  M=0.000 μB ∫|m|=0.000 μB
SCF converged after 22 iterations
Magnetization: 0.0000 μB (189.0000 up, 189.0000 down)
Absolute magnetization: 0.0000 μB (∫|ρ↑−ρ↓|, with the PAW one-centre terms)
E sigma→0 (E₀):  -124032.586104 eV
